# Phonons of Sr2TiGeO6 in DFT: Sr6Ti3Ge2RuO18

Calculated with VASP (r²SCAN+rVV10) and phonopy.

## The displacements

| Run | Atom | Displacement (Å) | Energy above the undisplaced cell (meV) | Restoring force over displacement (eV/Å²) | Electronic steps |
| --- | --- | --- | --- | --- | --- |
| 1 | O 1 | 0.0000 0.0141 0.0141 | 3.01 | 14.978 | 9 |
| 2 | Ti 49 | 0.0000 0.0141 0.0141 | 4.24 | 21.280 | 15 |
| 3 | Ge 57 | 0.0000 0.0141 0.0141 | 5.62 | 27.319 | 11 |
| 4 | Sr 65 | 0.0000 0.0141 0.0141 | 1.45 | 7.415 | 11 |
| 5 | O 1 | 0.0000 −0.0141 −0.0141 | 2.98 | 15.157 | 12 |
| 6 | Ti 49 | 0.0000 −0.0141 −0.0141 | 4.24 | 21.275 | 11 |
| 7 | Ge 57 | 0.0000 −0.0141 −0.0141 | 5.62 | 27.328 | 11 |
| 8 | Sr 65 | 0.0000 −0.0141 −0.0141 | 1.45 | 7.404 | 11 |

## The run that the report quotes

```
DAV:   5    -0.106122770371E+04    0.12015E-02   -0.48272E-02  7904   0.104E+00    0.904E-01
DAV:   6    -0.106122803858E+04   -0.33487E-03   -0.71032E-03  7616   0.350E-01    0.180E-01
DAV:   7    -0.106122800702E+04    0.31554E-04   -0.14496E-03  7696   0.180E-01    0.116E-01
DAV:   8    -0.106122801246E+04   -0.54389E-05   -0.26899E-04  7360   0.881E-02    0.475E-02
DAV:   9    -0.106122802033E+04   -0.78643E-05   -0.45005E-05  6808   0.346E-02    0.207E-02
DAV:  10    -0.106122801662E+04    0.37097E-05   -0.29088E-06  3240   0.170E-02    0.113E-02
DAV:  11    -0.106122801514E+04    0.14790E-05   -0.29447E-06  3096   0.137E-02
   1 F= -.10612280E+04 E0= -.10612280E+04  d E =-.798313E-18
```

```
  FREE ENERGIE OF THE ION-ELECTRON SYSTEM (eV)
  ---------------------------------------------------
  free  energy   TOTEN  =     -1061.22801514 eV

  energy  without entropy=    -1061.22801514  energy(sigma->0) =    -1061.22801514
 POSITION                                       TOTAL-FORCE (eV/Angst)
 -----------------------------------------------------------------------------------
      3.84491      1.89433      3.84491         0.004520     -0.003950      0.000707
      3.84491      5.73924      7.68982        -0.004548     -0.005678     -0.001686
      7.68982      1.89433      7.68982        -0.000000     -0.054008     -0.030233
      7.68982      5.73924     11.53473         0.000000      0.013272      0.012510
      7.68982      5.73924      3.84491         0.000000     -0.023050      0.003263
      7.68982      9.58415      7.68982         0.000000      0.016034      0.002327
     11.53473      5.73924      7.68982         0.004548     -0.005678     -0.001686
     11.53473      9.58415     11.53473        -0.004520     -0.003950      0.000707
      3.84491      5.79549      3.84491        -0.004610      0.004018      0.000769
      3.84491      9.64040      7.68982         0.004539      0.003423     -0.001619
      7.68982      5.79549      7.68982        -0.000000      0.023980      0.002541
      7.68982      9.64040     11.53473         0.000000     -0.015805      0.003408
      7.68982      9.64040      3.84491         0.000000      0.020929      0.012409
      7.68982     13.48531      7.68982        -0.000000     -0.058622     -0.030066
     11.53473      9.64040      7.68982        -0.004539      0.003423     -0.001619
     11.53473     13.48531     11.53473         0.004610      0.004018      0.000769
      5.79549      3.84491      3.84491         0.003918     -0.003811     -0.003811
      5.79549      7.68982      7.68982         0.004653      0.002482      0.002482
      9.64040      3.84491      7.68982         0.022180      0.007800     -0.001602
      9.64040      7.68982     11.53473        -0.014504     -0.001719      0.007918
      9.64040      7.68982      3.84491         0.022180     -0.001602      0.007800
      9.64040     11.53473      7.68982        -0.014504      0.007918     -0.001719
     13.48531      7.68982      7.68982         0.006175     -0.030248     -0.030248
     13.48531     11.53473     11.53473         0.004115      0.005340      0.005340
      1.89433      3.84491      3.84491        -0.004115      0.005340      0.005340
      1.89433      7.68982      7.68982        -0.006175     -0.030248     -0.030248
      5.73924      3.84491      7.68982        -0.022180      0.007800     -0.001602
      5.73924      7.68982     11.53473         0.014504     -0.001719      0.007918
      5.73924      7.68982      3.84491        -0.022180     -0.001602      0.007800
      5.73924     11.53473      7.68982         0.014504      0.007918     -0.001719
      9.58415      7.68982      7.68982        -0.004653      0.002482      0.002482
      9.58415     11.53473     11.53473        -0.003918     -0.003811     -0.003811
      3.84491      3.84491      1.89433         0.004520      0.000707     -0.003950
      3.84491      7.68982      5.73924        -0.004548     -0.001686     -0.005678
      7.68982      3.84491      5.73924         0.000000      0.003263     -0.023050
      7.68982      7.68982      9.58415         0.000000      0.002327      0.016034
      7.68982      7.68982      1.89433        -0.000000     -0.030233     -0.054008
      7.68982     11.53473      5.73924         0.000000      0.012510      0.013272
     11.53473      7.68982      5.73924         0.004548     -0.001686     -0.005678
     11.53473     11.53473      9.58415        -0.004520      0.000707     -0.003950
      3.84491      3.84491      5.79549        -0.004610      0.000769      0.004018
      3.84491      7.68982      9.64040         0.004539     -0.001619      0.003423
      7.68982      3.84491      9.64040         0.000000      0.012409      0.020929
      7.68982      7.68982     13.48531        -0.000000     -0.030066     -0.058622
      7.68982      7.68982      5.79549        -0.000000      0.002541      0.023980
      7.68982     11.53473      9.64040         0.000000      0.003408     -0.015805
     11.53473      7.68982      9.64040        -0.004539     -0.001619      0.003423
     11.53473     11.53473     13.48531         0.004610      0.000769      0.004018
      3.84491      3.84491      3.84491        -0.000091     -0.003057     -0.003057
      3.84491      7.68982      7.68982        -0.000245      0.000541      0.000541
      7.68982      3.84491      7.68982         0.000000     -0.085909      0.000551
      7.68982      7.68982     11.53473         0.000000     -0.000003     -0.086045
      7.68982      7.68982      3.84491         0.000000      0.000551     -0.085909
      7.68982     11.53473      7.68982         0.000000     -0.086045     -0.000003
     11.53473      7.68982      7.68982         0.000245      0.000541      0.000541
     11.53473     11.53473     11.53473         0.000091     -0.003057     -0.003057
      0.00000      7.67568      7.67568         0.000000      0.386472      0.386472
      0.00000      3.84491      3.84491         0.000000     -0.024330     -0.024330
      3.84491      0.00000      3.84491        -0.023349      0.001253     -0.001086
      3.84491      3.84491      7.68982         0.023349     -0.001086      0.001253
      3.84491      3.84491      0.00000        -0.023349     -0.001086      0.001253
      3.84491      7.68982      3.84491         0.023349      0.001253     -0.001086
      7.68982      3.84491      3.84491         0.000000      0.022283      0.022283
      7.68982      7.68982      7.68982         0.000000     -0.019712     -0.019712
      5.76736      5.76736      5.76736         0.006226     -0.000781     -0.000781
      5.76736      9.61228      9.61228        -0.006198     -0.000875     -0.000875
      9.61228      5.76736      9.61228        -0.000122     -0.006984     -0.006930
      9.61228      9.61228     13.45719        -0.000010      0.015743      0.016008
      9.61228      9.61228      5.76736        -0.000122     -0.006930     -0.006984
      9.61228     13.45719      9.61228        -0.000010      0.016008      0.015743
     13.45719      9.61228      9.61228         0.036433     -0.020837     -0.020837
     13.45719     13.45719     13.45719        -0.036981     -0.021236     -0.021236
      1.92246      1.92246      1.92246        -0.036433     -0.020837     -0.020837
      1.92246      5.76736      5.76736         0.036981     -0.021236     -0.021236
      5.76736      1.92246      5.76736         0.000010      0.015743      0.016008
      5.76736      5.76736      9.61228         0.000122     -0.006984     -0.006930
      5.76736      5.76736      1.92246         0.000010      0.016008      0.015743
      5.76736      9.61228      5.76736         0.000122     -0.006930     -0.006984
      9.61228      5.76736      5.76736        -0.006226     -0.000781     -0.000781
      9.61228      9.61228      9.61228         0.006198     -0.000875     -0.000875
 -----------------------------------------------------------------------------------
    total drift:                                0.000003      0.039684      0.039684
```

## Frequencies at the wave vectors that the supercell holds, in THz

(0.000, 0.000, 0.500): 3.54 3.54 3.73 3.73 3.74 4.25 5.84 5.84 5.96 5.96 6.37 7.25 8.13 9.47 9.57 9.57 9.57 9.57 11.94 11.94 11.94 11.94 14.60 14.60 14.94 15.15 18.18 18.18 24.16 24.18

(0.500, 0.500, 0.000): 3.59 3.69 3.70 3.70 3.75 3.75 5.16 5.16 5.55 6.00 8.11 8.11 8.33 9.07 9.07 10.03 10.03 10.03 10.84 10.84 13.72 13.72 14.72 14.85 15.52 17.77 17.83 17.83 22.26 23.85

Further known sources of error: the electrons' incomplete convergence; the phonons' missing dipole–dipole term.
